# A search for the first reaction for SmEu: Yb8Sm4Eu15

Its self-consistent runs, the preliminary ones and those for corrections included. Energies and band edges depend on the program, functional, cutoff and k-points. VASP's pressures are less well converged than its energies
| Program | Functional | Cutoff (eV) | Cell | Å³/atom | k-points | Energy (eV) | Pressure (GPa) | Largest force (eV/Å) |
| --- | --- | --- | --- | --- | --- | --- | --- | --- |
| VASP | r2scan+rvv10 (spin, Sm 4f in the core) | 500 | Eu1Sm2 | 35.666 | 12 | −97.89092 |  | 0.0086 |
| VASP | r2scan+rvv10 (spin, Sm 4f in the core) | 600 | Eu1Sm2 | 35.166 | 12 | −97.91756 | −0.096 | 0.0012 |
| VASP | r2scan+rvv10 (spin, Sm 4f in the core) | 500 | Eu2Sm4 | 35.166 | 36 | −195.36555 |  | 0.0123 |
| VASP | r2scan+rvv10 (spin, Sm 4f in the core) | 500 | Eu1Sm2 | 35.166 | 38 | −97.89940 |  | 0.0725 |
| VASP | r2scan+rvv10 (spin, Sm 4f in the core) | 500 | Eu1Sm2 | 35.166 | 30 | −97.90371 |  | 0.1031 |
| VASP | r2scan+rvv10 (spin, Sm 4f in the core) | 500 | Eu2Sm4 | 35.166 | 26 | −195.54444 |  | 0.0842 |
| VASP | r2scan+rvv10 (spin, Sm 4f in the core) | 500 | Eu2Sm4 | 35.166 | 46 | −195.60677 |  | 0.0940 |
| VASP | r2scan+rvv10 (spin, Sm 4f in the core) | 600 | Eu1Sm2 | 35.166 | 108 | −97.91131 | 0.012 | 0.0948 |
| VASP | r2scan+rvv10 (spin, Sm 4f in the core) | 500 | Eu1Sm5 | 35.014 | 8 | −186.23915 |  | 0.0326 |
| VASP | r2scan+rvv10 (spin, Sm 4f in the core) | 600 | Eu1Sm5 | 34.356 | 12 | −186.34130 | −0.018 | 0.0014 |
| VASP | r2scan+rvv10 (spin, Sm 4f in the core) | 500 | Eu1Sm5 | 34.356 | 33 | −186.24967 |  | 0.0476 |
| VASP | r2scan+rvv10 (spin, Sm 4f in the core) | 500 | Eu1Sm5 | 34.356 | 33 | −186.24968 |  | 0.0484 |
| VASP | r2scan+rvv10 (spin, Sm 4f in the core) | 500 | Eu2Sm10 | 34.356 | 22 | −372.15587 |  | 0.0279 |
| VASP | r2scan+rvv10 (spin, Sm 4f in the core) | 500 | Eu2Sm10 | 34.356 | 37 | −372.31750 |  | 0.0765 |
| VASP | r2scan+rvv10 (spin, Sm 4f in the core) | 500 | Eu1Sm5 | 34.356 | 36 | −186.24033 |  | 0.0490 |
| VASP | r2scan+rvv10 (spin, Sm 4f in the core) | 500 | Eu2Sm10 | 34.356 | 22 | −372.15591 |  | 0.0278 |
| VASP | r2scan+rvv10 (spin, Sm 4f in the core) | 500 | Eu2Sm10 | 34.356 | 18 | −372.26944 |  | 0.0599 |
| VASP | r2scan+rvv10 (spin, Sm 4f in the core) | 500 | Eu2Sm10 | 34.356 | 28 | −372.27423 |  | 0.0721 |
| VASP | r2scan+rvv10 (spin, Sm 4f in the core) | 500 | Eu1Sm5 | 34.356 | 34 | −186.25075 |  | 0.0410 |
| VASP | r2scan+rvv10 (spin, Sm 4f in the core) | 600 | Eu1Sm5 | 34.356 | 50 | −186.26703 | 0.048 | 0.0277 |
| VASP | r2scan+rvv10 (spin, Sm 4f in the core) | 500 | Eu3Sm1 | 39.402 | 12 | −146.05512 |  | 0.1498 |
| VASP | r2scan+rvv10 (spin, Sm 4f in the core) | 600 | Eu3Sm1 | 38.455 | 15 | −146.14752 | −0.025 | 0.0044 |
| VASP | r2scan+rvv10 (spin, Sm 4f in the core) | 500 | Eu3Sm1 | 38.455 | 34 | −145.90218 |  | 0.2011 |
| VASP | r2scan+rvv10 (spin, Sm 4f in the core) | 500 | Eu3Sm1 | 38.455 | 34 | −146.09420 |  | 0.0124 |
| VASP | r2scan+rvv10 (spin, Sm 4f in the core) | 500 | Eu3Sm1 | 38.455 | 34 | −146.09421 |  | 0.0115 |
| VASP | r2scan+rvv10 (spin, Sm 4f in the core) | 500 | Eu3Sm1 | 38.455 | 34 | −145.90218 |  | 0.2018 |
| VASP | r2scan+rvv10 (spin, Sm 4f in the core) | 500 | Eu6Sm2 | 38.455 | 24 | −291.69761 |  | 0.2220 |
| VASP | r2scan+rvv10 (spin, Sm 4f in the core) | 500 | Eu6Sm2 | 38.455 | 24 | −291.94430 |  | 0.1120 |
| VASP | r2scan+rvv10 (spin, Sm 4f in the core) | 500 | Eu6Sm2 | 38.455 | 32 | −291.77984 |  | 0.2209 |
| VASP | r2scan+rvv10 (spin, Sm 4f in the core) | 500 | Eu3Sm1 | 38.455 | 42 | −146.09096 |  | 0.0129 |
| VASP | r2scan+rvv10 (spin, Sm 4f in the core) | 500 | Eu6Sm2 | 38.455 | 32 | −291.52572 |  | 0.1382 |
| VASP | r2scan+rvv10 (spin, Sm 4f in the core) | 600 | Eu3Sm1 | 38.455 | 135 | −146.13509 | 0.153 | 0.0131 |
| VASP | r2scan+rvv10 (spin, Sm 4f in the core) | 500 | Eu2Sm1 | 36.376 | 12 | −107.13414 |  | 0.1930 |
| VASP | r2scan+rvv10 (spin, Sm 4f in the core) | 600 | Eu2Sm1 | 37.135 | 12 | −107.20007 | −0.037 | 0.0012 |
| VASP | r2scan+rvv10 (spin, Sm 4f in the core) | 500 | Eu2Sm1 | 37.135 | 30 | −107.15657 |  | 0.0007 |
| VASP | r2scan+rvv10 (spin, Sm 4f in the core) | 500 | Eu2Sm1 | 37.135 | 30 | −107.15657 |  | 0.0011 |
| VASP | r2scan+rvv10 (spin, Sm 4f in the core) | 500 | Eu2Sm1 | 37.135 | 30 | −107.17422 |  | 0.6910 |
| VASP | r2scan+rvv10 (spin, Sm 4f in the core) | 500 | Eu4Sm2 | 37.135 | 27 | −213.79142 |  | 0.3040 |
| VASP | r2scan+rvv10 (spin, Sm 4f in the core) | 500 | Eu2Sm1 | 37.135 | 30 | −107.16801 |  | 0.0233 |
| VASP | r2scan+rvv10 (spin, Sm 4f in the core) | 500 | Eu4Sm2 | 37.135 | 21 | −214.07508 |  | 0.4329 |
| VASP | r2scan+rvv10 (spin, Sm 4f in the core) | 500 | Eu4Sm2 | 37.135 | 21 | −214.47768 |  | 0.1761 |
| VASP | r2scan+rvv10 (spin, Sm 4f in the core) | 500 | Eu4Sm2 | 37.135 | 21 | −214.07508 |  | 0.4332 |
| VASP | r2scan+rvv10 (spin, Sm 4f in the core) | 500 | Eu4Sm2 | 37.135 | 31 | −214.08137 |  | 0.2151 |
| VASP | r2scan+rvv10 (spin, Sm 4f in the core) | 600 | Eu2Sm1 | 37.755 | 12 | −107.32745 | 0.021 | 0.0053 |
| VASP | r2scan+rvv10 (spin, Sm 4f in the core) | 600 | Eu4Sm2 | 36.965 | 9 | −214.58765 | 0.060 | 0.0063 |
| VASP | r2scan+rvv10 (spin, Sm 4f in the core) | 600 | Eu2Sm1 | 37.755 | 106 | −107.33329 | −0.008 | 0.0183 |
| VASP | r2scan+rvv10 (spin, Sm 4f in the core) | 600 | Eu4Sm2 | 36.965 | 70 | −214.59796 | 0.073 | 0.0135 |
| VASP | r2scan+rvv10 (spin, Sm 4f in the core) | 500 | Eu2Sm1 | 37.755 | 30 | −107.07056 |  | 0.4719 |
| VASP | r2scan+rvv10 (spin, Sm 4f in the core) | 500 | Eu2Sm1 | 37.755 | 30 | −107.07056 |  | 0.4721 |
| VASP | r2scan+rvv10 (spin, Sm 4f in the core) | 500 | Eu2Sm1 | 37.755 | 30 | −107.30459 |  | 0.0208 |
| VASP | r2scan+rvv10 (spin, Sm 4f in the core) | 500 | Eu4Sm2 | 37.755 | 21 | −214.13430 |  | 0.2640 |
| VASP | r2scan+rvv10 (spin, Sm 4f in the core) | 500 | Eu2Sm1 | 37.755 | 30 | −107.08211 |  | 0.4797 |
| VASP | r2scan+rvv10 (spin, Sm 4f in the core) | 500 | Eu4Sm2 | 37.755 | 27 | −213.83906 |  | 0.3107 |
| VASP | r2scan+rvv10 (spin, Sm 4f in the core) | 500 | Sm6Eu2 | 36.098 | 6 | −254.49109 |  | 0.0908 |
| VASP | r2scan+rvv10 (spin, Sm 4f in the core) | 600 | Sm6Eu2 | 35.466 | 9 | −254.48066 | −0.066 | 0.0068 |
| VASP | r2scan+rvv10 (spin, Sm 4f in the core) | 500 | Sm6Eu2 | 35.466 | 20 | −254.42322 |  | 0.0113 |
| VASP | r2scan+rvv10 (spin, Sm 4f in the core) | 500 | Sm6Eu2 | 35.466 | 20 | −254.42321 |  | 0.0108 |
| VASP | r2scan+rvv10 (spin, Sm 4f in the core) | 500 | Sm6Eu2 | 35.466 | 20 | −254.38586 |  | 0.0558 |
| VASP | r2scan+rvv10 (spin, Sm 4f in the core) | 500 | Sm6Eu2 | 35.466 | 20 | −254.38586 |  | 0.0562 |
| VASP | r2scan+rvv10 (spin, Sm 4f in the core) | 500 | Sm12Eu4 | 35.466 | 12 | −509.14311 |  | 0.0898 |
| VASP | r2scan+rvv10 (spin, Sm 4f in the core) | 600 | Sm12Eu4 | 35.500 | 6 | −509.32362 | 0.024 | 0.0137 |
| VASP | r2scan+rvv10 (spin, Sm 4f in the core) | 600 | Sm12Eu4 | 35.500 | 19 | −509.27379 | 0.053 | 0.0283 |
| VASP | r2scan+rvv10 (spin, 4f in the core) | 500 | Sm2O3 | 14.632 | 12 | −95.10256 |  | 0.1406 |
| VASP | r2scan+rvv10 (4f in the core) | 600 | Sm2O3 | 14.586 | 12 | −95.10244 | 0.022 | 0.0057 |
| VASP | r2scan+rvv10 (4f in the core) | 600 | Sm2O3 | 14.586 | 40 | −95.10271 | 0.018 | 0.0044 |
| VASP | r2scan+rvv10 (spin, 4f in the core) | 500 | Sm4O2 | 21.980 | 8 | −141.94619 |  | 0.0993 |
| VASP | r2scan+rvv10 (4f in the core) | 600 | Sm4O2 | 21.457 | 12 | −141.90872 | −0.005 | 0.0100 |
| VASP | r2scan+rvv10 (spin, 4f in the core) | 500 | Sm4O2 | 21.457 | 27 | −141.93098 |  | 0.0163 |
| VASP | r2scan+rvv10 (4f in the core) | 500 | Sm4O2 | 21.457 | 27 | −141.93097 |  | 0.0165 |
| VASP | r2scan+rvv10 (4f in the core) | 600 | Sm4O2 | 21.457 | 48 | −141.91808 | 0.173 | 0.0135 |
